# Charges and bonding: SrEuCdSe3O9, polymorph S803

The nominal charges in SrEuCdSe3O9 are Sr +2, Eu +2, Cd +2, Se +4 and O -2.

Charges and bonding of SrEuCdSe3O9 in polymorph S803
Structure: S803 (P-1), 60 atoms
Spins: parallel, the lowest order found in this cell; U − J: Eu 5.8 eV, as calculated in VASP for this composition, chosen within the range tried to match HSE06's gap
Method: Bader basins of the density in r²SCAN+U with rVV10, by critic2

Bader charges (e) and basin volumes (Å³), as each element's mean (± is the change with lighter settings and to HSE06, and at least 0.01)
Sr: +1.67 ± 0.01, nominal charge +2, volume 16.5
Eu: +1.64 ± 0.02, nominal charge +2, volume 17.8
Cd: +1.38 ± 0.02, nominal charge +2, volume 15.4
Se: +1.93 ± 0.03, nominal charge +4, volume 13.0, sites from +1.91 to +1.95
O: -1.16 ± 0.02, nominal charge -2, volume 14.2, sites from -1.20 to -1.14
Nominal charges are assumed with the formula, for every polymorph alike, and need not be this structure's oxidation states

Hirshfeld charges (e), as each element's mean
Sr +0.32, Eu +0.28, Cd +0.57, Se +0.45, O -0.28

Least density on the line between neighbours (e/Å³), as a mean, with their mean distance and the ELF there
Se–O: 1.40 at 1.71 Å, ELF 0.75
Cd–O: 0.34 at 2.35 Å, ELF 0.12
Eu–O: 0.22 at 2.61 Å, ELF 0.07
Sr–O: 0.17 at 2.68 Å, ELF 0.06
Eu–Se: 0.06 at 3.50 Å, ELF 0.03
Sr–Se: 0.06 at 3.49 Å, ELF 0.02

Range of the smooth density's electrostatic energy at the nuclei, among each element's sites (eV; not core levels: no exchange, correlation or one-centre terms)
Sr 0.15, Eu 0.16, Cd 0.13, Se 0.21, O 0.30

Moments of 0.1 μB or more, in spheres (radii Eu 1.13 Å; the spin outside is missed, so projected moments can be larger)
Eu +6.82, +6.82, +6.82, +6.82

Wall time and hardware
r²SCAN+rVV10+U, self-consistent (for the charges), in VASP at 600 eV, 60 atoms of S803 (P-1), 8 k-points, 304 bands: 4834 s on 16 CPU cores (AMD EPYC)
r²SCAN+rVV10+U, ELF of converged orbitals (for the charges), in VASP at 600 eV, 60 atoms of S803 (P-1), 8 k-points, 304 bands: 38 s on 16 CPU cores (AMD EPYC)
r²SCAN+U, self-consistent (for the charges' error bars), in VASP at 500 eV, 60 atoms of S803 (P-1), 2 k-points, 302 bands: 759 s on 16 CPU cores (AMD EPYC)
HSE06, self-consistent from converged r²SCAN+U orbitals (for the charges' error bars), in VASP at 500 eV, 60 atoms of S803 (P-1), 2 k-points, 264 bands: 3231 s on 16 CPU cores (AMD EPYC)
Bader basins in critic2, 60 atoms of S803 (P-1), grid 96×150×200: 13.3 s with 16 CPU threads (AMD EPYC)
Hirshfeld charges in critic2, 60 atoms of S803 (P-1), grid 96×150×200: 23.3 s with 16 CPU threads (AMD EPYC)
